# A search for the first reaction for S1: CsNa5O3

Its self-consistent runs, the preliminary ones and those for corrections included. Energies and band edges depend on the cutoff and k-points, and different programs and functionals share no zero
| Program | Functional | Cutoff (eV) | Cell | Å³/atom | k-points | Energy (eV) | Pressure (GPa) | Largest force (eV/Å) |
| --- | --- | --- | --- | --- | --- | --- | --- | --- |
| VASP | r2scan+rvv10 (spin) | 500 | Cs2O1 | 33.024 | 8 | −61.83987 |  | 0.0412 |
| VASP | r2scan+rvv10 | 600 | Cs2O1 | 32.076 | 8 | −61.83168 | 0.018 | 0.0028 |
| VASP | r2scan+rvv10 | 600 | Cs2O1 | 32.076 | 28 | −61.84299 | −0.006 | 0.0063 |
| VASP | r2scan+rvv10 (spin) | 500 | Na2O1 | 13.767 | 10 | −16.54426 |  | 0.0000 |
| VASP | r2scan+rvv10 | 600 | Na2O1 | 13.576 | 8 | −16.54384 | −0.017 | 0.0000 |
| VASP | r2scan+rvv10 | 600 | Na2O1 | 13.576 | 29 | −16.54560 | 0.182 | 0.0000 |
| VASP | r2scan+rvv10 (spin) | 500 | Sr4Ti3O10 | 12.629 | 6 | −239.85817 |  | 0.1209 |
| VASP | r2scan+rvv10 | 600 | Sr4Ti3O10 | 12.515 | 6 | −239.90950 | 0.061 | 0.0112 |
| VASP | r2scan+rvv10 | 600 | Sr4Ti3O10 | 12.515 | 21 | −239.91452 | 0.050 | 0.0128 |
| VASP | r2scan+rvv10 (spin) | 500 | Sr3Ti6O15 | 12.207 | 9 | −317.57093 |  | 0.1119 |
| VASP | r2scan+rvv10 | 600 | Sr3Ti6O15 | 12.087 | 6 | −317.65984 | 0.054 | 0.0225 |
| VASP | r2scan+rvv10 | 600 | Sr3Ti6O15 | 12.087 | 29 | −317.66149 | 0.049 | 0.0249 |
| VASP | r2scan+rvv10 (spin) | 500 | Sr2Ti2O6 | 11.924 | 12 | −138.81966 |  | 0.0113 |
| VASP | r2scan+rvv10 | 600 | Sr2Ti2O6 | 11.824 | 6 | −138.82497 | 0.016 | 0.0024 |
| VASP | r2scan+rvv10 | 600 | Sr2Ti2O6 | 11.824 | 27 | −138.84486 | −0.047 | 0.0079 |
| VASP | r2scan+rvv10 (spin) | 500 | Sr1Ti1O3 | 11.953 | 10 | −69.40312 |  | 0.0000 |
| VASP | r2scan+rvv10 | 600 | Sr1Ti1O3 | 11.838 | 8 | −69.41025 | 0.042 | 0.0000 |
| VASP | r2scan+rvv10 | 600 | Sr1Ti1O3 | 11.838 | 28 | −69.42068 | −0.004 | 0.0000 |
| VASP | r2scan+rvv10 (spin) | 500 | Sr4Ti4O12 | 11.917 | 10 | −277.63414 |  | 0.0083 |
| VASP | r2scan+rvv10 | 600 | Sr4Ti4O12 | 11.824 | 8 | −277.65443 | 0.029 | 0.0086 |
| VASP | r2scan+rvv10 | 600 | Sr4Ti4O12 | 11.824 | 26 | −277.68853 | −0.005 | 0.0086 |
| VASP | r2scan+rvv10 (spin) | 500 | Sr1O1 | 17.213 | 10 | −31.40362 |  | 0.0000 |
| VASP | r2scan+rvv10 | 600 | Sr1O1 | 16.991 | 10 | −31.40399 | 0.029 | 0.0000 |
| VASP | r2scan+rvv10 | 600 | Sr1O1 | 16.991 | 29 | −31.40436 | 0.030 | 0.0000 |
| VASP | r2scan+rvv10 (spin) | 500 | Cs8Ti2O8 | 24.805 | 7 | −326.89517 |  | 0.1271 |
| VASP | r2scan+rvv10 | 600 | Cs8Ti2O8 | 24.409 | 7 | −327.03540 | 0.040 | 0.0350 |
| VASP | r2scan+rvv10 | 600 | Cs8Ti2O8 | 24.415 | 7 | −327.03576 | 0.008 | 0.0046 |
| VASP | r2scan+rvv10 | 600 | Cs8Ti2O8 | 24.415 | 26 | −327.03598 | 0.012 | 0.0041 |
| VASP | r2scan+rvv10 (spin) | 500 | Cs4Na12Ti4O16 | 16.528 | 7 | −380.49673 |  | 0.0577 |
| VASP | r2scan+rvv10 | 600 | Cs4Na12Ti4O16 | 16.188 | 4 | −380.59656 | −0.011 | 0.0160 |
| VASP | r2scan+rvv10 | 600 | Cs4Na12Ti4O16 | 16.188 | 22 | −380.59684 | 0.077 | 0.0165 |
| VASP | r2scan+rvv10 (spin) | 500 | Na8Ti2O8 | 13.901 | 14 | −144.54817 |  | 0.0628 |
| VASP | r2scan+rvv10 | 600 | Na8Ti2O8 | 13.656 | 10 | −144.59762 | 0.001 | 0.0036 |
| VASP | r2scan+rvv10 | 600 | Na8Ti2O8 | 13.656 | 46 | −144.59752 | 0.132 | 0.0095 |
| VASP | r2scan+rvv10 (spin) | 500 | Cs12Na4Ti4O16 | 21.552 | 4 | −562.76165 |  | 0.0822 |
| VASP | r2scan+rvv10 | 600 | Cs12Na4Ti4O16 | 21.058 | 4 | −562.84833 | −0.023 | 0.0163 |
| VASP | r2scan+rvv10 | 600 | Cs12Na4Ti4O16 | 21.058 | 13 | −562.84860 | 0.014 | 0.0159 |
